# Phonons of S12 in DFT: PtPb3Cl10

Calculated with VASP (r²SCAN+rVV10) and phonopy.

## The displacements

| Run | Atom | Displacement (Å) | Energy above the undisplaced cell (meV) | Restoring force over displacement (eV/Å²) | Electronic steps |
| --- | --- | --- | --- | --- | --- |
| 1 | Cl 1 | −0.0200 0.0000 −0.0000 | 0.27 | 2.879 | 10 |
| 2 | Cl 1 | 0.0031 0.0000 −0.0198 | 0.13 | 1.968 | 10 |
| 3 | Cl 1 | 0.0000 −0.0200 0.0000 | 0.67 | 3.572 | 10 |
| 4 | Cl 2 | −0.0200 0.0000 −0.0000 | 0.47 | 3.369 | 10 |
| 5 | Cl 2 | 0.0031 0.0000 −0.0198 | 2.39 | 12.629 | 10 |
| 6 | Cl 2 | 0.0000 −0.0200 0.0000 | 0.49 | 2.815 | 10 |
| 7 | Cl 5 | −0.0200 0.0000 −0.0000 | 0.19 | 2.176 | 10 |
| 8 | Cl 5 | 0.0031 0.0000 −0.0198 | 1.07 | 3.790 | 10 |
| 9 | Cl 5 | 0.0000 −0.0200 0.0000 | 0.78 | 3.332 | 10 |
| 10 | Cl 7 | −0.0200 0.0000 −0.0000 | 0.53 | 3.480 | 10 |
| 11 | Cl 7 | 0.0031 0.0000 −0.0198 | 1.15 | 4.004 | 10 |
| 12 | Cl 7 | 0.0000 −0.0200 0.0000 | 0.50 | 2.777 | 10 |
| 13 | Cl 9 | −0.0200 0.0000 −0.0000 | 2.57 | 12.630 | 10 |
| 14 | Cl 9 | 0.0031 0.0000 −0.0198 | 0.62 | 3.690 | 11 |
| 15 | Cl 9 | 0.0000 −0.0200 0.0000 | 0.75 | 3.124 | 10 |
| 16 | Cl 11 | −0.0200 0.0000 −0.0000 | 0.75 | 3.182 | 10 |
| 17 | Cl 11 | 0.0031 0.0000 −0.0198 | 2.44 | 10.971 | 10 |
| 18 | Cl 11 | 0.0000 −0.0200 0.0000 | 0.60 | 2.867 | 10 |
| 19 | Cl 12 | −0.0200 0.0000 −0.0000 | 2.65 | 12.275 | 10 |
| 20 | Cl 12 | 0.0031 0.0000 −0.0198 | 0.65 | 3.687 | 10 |
| 21 | Cl 12 | 0.0000 −0.0200 0.0000 | 0.37 | 2.931 | 10 |
| 22 | Cl 15 | −0.0200 0.0000 −0.0000 | 0.47 | 3.229 | 10 |
| 23 | Cl 15 | 0.0031 0.0000 −0.0198 | 0.11 | 2.291 | 10 |
| 24 | Cl 15 | 0.0000 −0.0200 0.0000 | 2.19 | 10.845 | 10 |
| 25 | Cl 17 | −0.0200 0.0000 −0.0000 | 0.75 | 3.491 | 10 |
| 26 | Cl 17 | 0.0031 0.0000 −0.0198 | 0.80 | 3.167 | 10 |
| 27 | Cl 17 | 0.0000 −0.0200 0.0000 | 2.10 | 10.943 | 10 |
| 28 | Cl 19 | −0.0200 0.0000 −0.0000 | 0.63 | 3.136 | 10 |
| 29 | Cl 19 | 0.0031 0.0000 −0.0198 | 0.75 | 3.094 | 10 |
| 30 | Cl 19 | 0.0000 −0.0200 0.0000 | 1.03 | 4.976 | 10 |
| 31 | Pt 21 | −0.0200 0.0000 −0.0000 | 5.54 | 27.686 | 10 |
| 32 | Pt 21 | 0.0031 0.0000 −0.0198 | 4.90 | 26.089 | 10 |
| 33 | Pt 21 | 0.0000 −0.0200 0.0000 | 5.24 | 25.782 | 11 |
| 34 | Pb 23 | −0.0200 0.0000 −0.0000 | 0.41 | 3.018 | 10 |
| 35 | Pb 23 | 0.0031 0.0000 −0.0198 | 0.94 | 3.685 | 10 |
| 36 | Pb 23 | 0.0000 −0.0200 0.0000 | 0.75 | 3.420 | 10 |
| 37 | Pb 24 | −0.0200 0.0000 −0.0000 | 0.47 | 2.871 | 10 |
| 38 | Pb 24 | 0.0031 0.0000 −0.0198 | 0.77 | 4.017 | 10 |
| 39 | Pb 24 | 0.0000 −0.0200 0.0000 | 0.42 | 3.587 | 11 |
| 40 | Pb 25 | −0.0200 0.0000 −0.0000 | 0.62 | 2.886 | 11 |
| 41 | Pb 25 | 0.0031 0.0000 −0.0198 | 0.54 | 3.871 | 10 |
| 42 | Pb 25 | 0.0000 −0.0200 0.0000 | 0.93 | 3.093 | 10 |
| 43 | Cl 1 | 0.0200 0.0000 0.0000 | 0.88 | 2.868 | 10 |
| 44 | Cl 1 | −0.0031 0.0000 0.0198 | 0.66 | 1.970 | 10 |
| 45 | Cl 1 | 0.0000 0.0200 0.0000 | 0.74 | 3.460 | 10 |
| 46 | Cl 2 | 0.0200 0.0000 0.0000 | 0.89 | 3.347 | 10 |
| 47 | Cl 2 | −0.0031 0.0000 0.0198 | 2.47 | 11.647 | 10 |
| 48 | Cl 2 | 0.0000 0.0200 0.0000 | 0.63 | 2.737 | 10 |
| 49 | Cl 5 | 0.0200 0.0000 0.0000 | 0.65 | 2.051 | 10 |
| 50 | Cl 5 | −0.0031 0.0000 0.0198 | 0.39 | 3.503 | 10 |
| 51 | Cl 5 | 0.0000 0.0200 0.0000 | 0.58 | 3.418 | 11 |
| 52 | Cl 7 | 0.0200 0.0000 0.0000 | 0.91 | 3.771 | 10 |
| 53 | Cl 7 | −0.0031 0.0000 0.0198 | 0.43 | 3.863 | 10 |
| 54 | Cl 7 | 0.0000 0.0200 0.0000 | 0.64 | 2.876 | 10 |
| 55 | Cl 9 | 0.0200 0.0000 0.0000 | 2.28 | 11.616 | 10 |
| 56 | Cl 9 | −0.0031 0.0000 0.0198 | 0.86 | 3.704 | 10 |
| 57 | Cl 9 | 0.0000 0.0200 0.0000 | 0.49 | 3.135 | 10 |
| 58 | Cl 11 | 0.0200 0.0000 0.0000 | 0.52 | 3.167 | 10 |
| 59 | Cl 11 | −0.0031 0.0000 0.0198 | 2.13 | 11.934 | 10 |
| 60 | Cl 11 | 0.0000 0.0200 0.0000 | 0.54 | 2.849 | 10 |
| 61 | Cl 12 | 0.0200 0.0000 0.0000 | 2.06 | 11.305 | 10 |
| 62 | Cl 12 | −0.0031 0.0000 0.0198 | 0.84 | 3.721 | 10 |
| 63 | Cl 12 | 0.0000 0.0200 0.0000 | 0.81 | 2.906 | 10 |
| 64 | Cl 15 | 0.0200 0.0000 0.0000 | 0.82 | 3.215 | 10 |
| 65 | Cl 15 | −0.0031 0.0000 0.0198 | 0.80 | 2.239 | 10 |
| 66 | Cl 15 | 0.0000 0.0200 0.0000 | 1.97 | 9.970 | 10 |
| 67 | Cl 17 | 0.0200 0.0000 0.0000 | 0.61 | 3.346 | 10 |
| 68 | Cl 17 | −0.0031 0.0000 0.0198 | 0.48 | 3.218 | 11 |
| 69 | Cl 17 | 0.0000 0.0200 0.0000 | 2.47 | 11.891 | 10 |
| 70 | Cl 19 | 0.0200 0.0000 0.0000 | 0.61 | 3.075 | 10 |
| 71 | Cl 19 | −0.0031 0.0000 0.0198 | 0.45 | 2.933 | 10 |
| 72 | Cl 19 | 0.0000 0.0200 0.0000 | 0.94 | 4.868 | 10 |
| 73 | Pt 21 | 0.0200 0.0000 0.0000 | 5.52 | 27.643 | 10 |
| 74 | Pt 21 | −0.0031 0.0000 0.0198 | 5.53 | 26.074 | 11 |
| 75 | Pt 21 | 0.0000 0.0200 0.0000 | 5.04 | 25.687 | 10 |
| 76 | Pb 23 | 0.0200 0.0000 0.0000 | 0.80 | 3.044 | 10 |
| 77 | Pb 23 | −0.0031 0.0000 0.0198 | 0.56 | 3.821 | 11 |
| 78 | Pb 23 | 0.0000 0.0200 0.0000 | 0.61 | 3.399 | 10 |
| 79 | Pb 24 | 0.0200 0.0000 0.0000 | 0.65 | 2.767 | 10 |
| 80 | Pb 24 | −0.0031 0.0000 0.0198 | 0.77 | 3.707 | 10 |
| 81 | Pb 24 | 0.0000 0.0200 0.0000 | 1.04 | 3.779 | 10 |
| 82 | Pb 25 | 0.0200 0.0000 0.0000 | 0.53 | 2.833 | 11 |
| 83 | Pb 25 | −0.0031 0.0000 0.0198 | 1.08 | 4.178 | 10 |
| 84 | Pb 25 | 0.0000 0.0200 0.0000 | 0.29 | 2.984 | 10 |

## The run that the report quotes

```
DAV:   4    -0.582683302465E+03   -0.13769E-02   -0.63843E-03  3512   0.352E-01    0.645E-01
DAV:   5    -0.582683767076E+03   -0.46461E-03   -0.17963E-03  3840   0.208E-01    0.212E-01
DAV:   6    -0.582683776228E+03   -0.91517E-05   -0.35767E-04  3920   0.101E-01    0.144E-01
DAV:   7    -0.582683785241E+03   -0.90133E-05   -0.50926E-05  3784   0.222E-02    0.970E-02
DAV:   8    -0.582683789865E+03   -0.46236E-05   -0.64967E-06  3216   0.136E-02    0.345E-02
DAV:   9    -0.582683787304E+03    0.25614E-05   -0.34287E-06  2376   0.113E-02    0.555E-03
DAV:  10    -0.582683787225E+03    0.78620E-07   -0.80570E-07  1600   0.625E-03
   1 F= -.58268379E+03 E0= -.58268379E+03  d E =-.197217-114
```

```
  FREE ENERGIE OF THE ION-ELECTRON SYSTEM (eV)
  ---------------------------------------------------
  free  energy   TOTEN  =      -582.68378722 eV

  energy  without entropy=     -582.68378722  energy(sigma->0) =     -582.68378722
 POSITION                                       TOTAL-FORCE (eV/Angst)
 -----------------------------------------------------------------------------------
     -2.11874    -10.80030     -4.91751        -0.013566     -0.001770     -0.016280
     -0.05490     -8.07805     -5.93460        -0.054948     -0.005228     -0.009577
     -5.85336     -1.88427     -2.39361         0.011068     -0.004049      0.006190
     -3.78951     -4.60652     -3.41070         0.015507     -0.002053      0.016589
     -5.38259     -9.81126     -3.04531        -0.012643      0.005341      0.013346
     -0.52566     -3.61749     -5.28290         0.011264      0.005413     -0.013834
      0.37898     -6.23790     -3.32686        -0.005865     -0.004959      0.017097
     -6.28724     -0.04412     -5.00135         0.009282     -0.003628     -0.016281
     -3.43730     -2.88978     -0.24395         0.005510      0.006492     -0.005974
     -2.47096     -9.08356     -8.08426        -0.189327     -0.039954      0.014079
     -1.74311     -8.73646     -2.21014        -0.036223      0.003865      0.007487
     -6.58998     -7.74134     -0.00206        -0.142395     -0.043515     -0.001501
      0.68172     -1.54756     -8.32614        -0.009565     -0.012840      0.002571
     -4.16514     -2.54268     -6.11807        -0.005961      0.001396     -0.011793
     -3.62463    -12.37622     -8.17297        -0.009436      0.005869     -0.018848
     -2.28363     -6.18244     -0.15524        -0.045512      0.036854      0.017266
     -6.29136     -4.43447     -0.32788         0.003297     -0.004842      0.009282
      0.38310    -10.62825     -8.00033        -0.057476      0.031731     -0.013652
     -2.27259     -1.31262     -3.35410        -0.000428      0.001451      0.007747
     -3.63567     -7.50640     -4.97411        -0.000978      0.002181     -0.009160
     -0.28257     -8.40618     -8.23050         0.553836      0.004456      0.004019
     -5.64569     -2.21240     -0.09772        -0.003954      0.000792      0.015402
     -1.49292     -1.02668     -6.11870        -0.007940      0.004754      0.006200
     -1.21552     -3.77791     -2.58450        -0.003811     -0.013444     -0.001763
     -5.51262     -5.44373     -5.62954         0.003088      0.012664     -0.020206
     -0.39564    -11.63751     -2.69867        -0.001530      0.015051      0.017183
     -4.69274     -9.97168     -5.74370        -0.005103     -0.012170     -0.003328
     -4.41534     -7.22046     -2.20951        -0.006192      0.010141     -0.012261
 -----------------------------------------------------------------------------------
    total drift:                                0.000050     -0.000386      0.000363
```

## Frequencies at the wave vectors that the supercell holds, in THz

Further known sources of error: the form of the fit or interpolation; the phonons' missing dipole–dipole term.
